# Phonons of BaSnO3 in DFT: Ba4SnW3O14

Calculated with VASP (r²SCAN+rVV10) and phonopy.

## The displacements

| Run | Atom | Displacement (Å) | Energy above the undisplaced cell (meV) | Restoring force over displacement (eV/Å²) | Electronic steps |
| --- | --- | --- | --- | --- | --- |
| 1 | O 1 | 0.0141 0.0141 0.0000 | 2.02 | 13.653 | 13 |
| 2 | Sn 49 | 0.0141 0.0141 0.0000 | 4.85 | 25.669 | 38 |
| 3 | Ba 65 | 0.0141 0.0141 0.0000 | 0.67 | 7.203 | 15 |
| 4 | O 1 | −0.0141 −0.0141 0.0000 | 2.03 | 13.651 | 16 |
| 5 | Sn 49 | −0.0141 −0.0141 0.0000 | 4.86 | 25.700 | 12 |
| 6 | Ba 65 | −0.0141 −0.0141 0.0000 | 0.67 | 7.203 | 15 |

## The run that the report quotes

```
DAV:   6    -0.130736262664E+04    0.55101E-03   -0.62840E-03  7416   0.704E-01    0.226E-01
DAV:   7    -0.130736290855E+04   -0.28191E-03   -0.11419E-03  7792   0.249E-01    0.261E-02
DAV:   8    -0.130736287357E+04    0.34980E-04   -0.28193E-04  7640   0.145E-01    0.424E-02
DAV:   9    -0.130736288307E+04   -0.95017E-05   -0.66899E-05  5912   0.457E-02    0.319E-02
DAV:  10    -0.130736287979E+04    0.32780E-05   -0.20744E-05  4432   0.375E-02    0.299E-02
DAV:  11    -0.130736290514E+04   -0.25348E-04   -0.47839E-06  3424   0.322E-02    0.573E-03
DAV:  12    -0.130736290571E+04   -0.56401E-06   -0.19916E-06  3120   0.160E-02
   1 F= -.13073629E+04 E0= -.13073629E+04  d E =-.416110E-29
```

```
  FREE ENERGIE OF THE ION-ELECTRON SYSTEM (eV)
  ---------------------------------------------------
  free  energy   TOTEN  =     -1307.36290571 eV

  energy  without entropy=    -1307.36290571  energy(sigma->0) =    -1307.36290571
 POSITION                                       TOTAL-FORCE (eV/Angst)
 -----------------------------------------------------------------------------------
      2.06007      0.00000      2.06007        -0.018770     -0.108084      0.000000
      6.18022      0.00000      2.06007         0.004125     -0.014842     -0.000000
     10.30036      0.00000      2.06007         0.001145      0.004922      0.000000
      6.18022      0.00000     -6.18022         0.010923      0.013054      0.000000
     10.30036      4.12014     -6.18022        -0.019919     -0.093312     -0.000000
      6.18022      4.12014      2.06007         0.010844      0.013102      0.000000
     10.30036      4.12014      2.06007         0.001083      0.005027      0.000000
     14.42050      4.12014      2.06007         0.004076     -0.014900      0.000000
     10.30036      0.00000     -2.06007        -0.001666     -0.000940     -0.003389
      6.18022      0.00000      6.18022         0.001877     -0.000018      0.003620
      2.06007      0.00000     -2.06007        -0.001666     -0.000940      0.003389
      6.18022      0.00000     -2.06007         0.001877     -0.000018     -0.003620
     10.30036      4.12014     -2.06007        -0.001630     -0.000849      0.003408
     14.42050      4.12014     -2.06007         0.001837      0.000132      0.003532
     10.30036      4.12014      6.18022        -0.001630     -0.000849     -0.003408
      6.18022      4.12014     -2.06007         0.001837      0.000132     -0.003532
      2.06007      2.06007      0.00000        -0.019410     -0.019410      0.001094
      6.18022      2.06007      0.00000         0.007477     -0.001597     -0.013974
     10.30036      2.06007      0.00000         0.001098      0.001098      0.000010
     14.42050      2.06007      0.00000         0.007523     -0.001672      0.013975
     18.54065      6.18022      0.00000        -0.001597      0.007477     -0.013974
      6.18022      6.18022      0.00000         0.005429      0.005429     -0.000040
     10.30036      6.18022      0.00000        -0.001672      0.007523      0.013975
     14.42050      6.18022      0.00000        -0.001716     -0.001716     -0.000127
     10.30036      2.06007     -4.12014        -0.019410     -0.019410     -0.001094
      6.18022      2.06007      4.12014         0.007477     -0.001597      0.013974
     10.30036      2.06007      4.12014         0.001098      0.001098     -0.000010
      6.18022      2.06007     -4.12014         0.007523     -0.001672     -0.013975
     10.30036      6.18022     -4.12014        -0.001597      0.007477      0.013974
     14.42050      6.18022     -4.12014         0.005429      0.005429      0.000040
     10.30036      6.18022      4.12014        -0.001672      0.007523     -0.013975
     14.42050      6.18022      4.12014        -0.001716     -0.001716      0.000127
      8.24029      2.06007     -6.18022        -0.108084     -0.018770      0.000000
      4.12014      2.06007      2.06007        -0.093312     -0.019919     -0.000000
      8.24029      2.06007      2.06007         0.004922      0.001145      0.000000
     12.36043      2.06007      2.06007         0.005027      0.001083      0.000000
     16.48058      6.18022      2.06007        -0.014842      0.004125      0.000000
     12.36043      6.18022     -6.18022         0.013102      0.010844      0.000000
      8.24029      6.18022      2.06007         0.013054      0.010923      0.000000
     12.36043      6.18022      2.06007        -0.014900      0.004076     -0.000000
      8.24029      2.06007     -2.06007        -0.000940     -0.001666     -0.003389
     12.36043      2.06007     -2.06007        -0.000849     -0.001630      0.003408
      8.24029      2.06007      6.18022        -0.000940     -0.001666      0.003389
      4.12014      2.06007     -2.06007        -0.000849     -0.001630     -0.003408
      8.24029      6.18022     -2.06007        -0.000018      0.001877      0.003620
     12.36043      6.18022     -2.06007         0.000132      0.001837      0.003532
     16.48058      6.18022     -2.06007        -0.000018      0.001877     -0.003620
     12.36043      6.18022      6.18022         0.000132      0.001837     -0.003532
     10.28622      2.04593     -6.18022         0.363451      0.363451      0.000000
      6.18022      2.06007      2.06007        -0.046845      0.000121     -0.000000
     10.30036      2.06007      2.06007        -0.006136     -0.006136      0.000000
     14.42050      2.06007      2.06007        -0.047108      0.000144     -0.000000
     18.54065      6.18022      2.06007         0.000121     -0.046845      0.000000
     14.42050      6.18022     -6.18022        -0.017450     -0.017450      0.000000
     10.30036      6.18022      2.06007         0.000144     -0.047108     -0.000000
     14.42050      6.18022      2.06007         0.015239      0.015239      0.000000
     10.30036      2.06007     -2.06007         0.000088      0.000088     -0.000001
     14.42050      2.06007     -2.06007        -0.001104      0.003518     -0.016364
     10.30036      2.06007      6.18022         0.000088      0.000088      0.000001
      6.18022      2.06007     -2.06007        -0.001104      0.003518      0.016364
     10.30036      6.18022     -2.06007         0.003518     -0.001104     -0.016364
     14.42050      6.18022     -2.06007        -0.003423     -0.003423      0.000018
     18.54065      6.18022     -2.06007         0.003518     -0.001104      0.016364
     14.42050      6.18022      6.18022        -0.003423     -0.003423     -0.000018
      0.00000      0.00000      0.00000        -0.022074     -0.022074     -0.036645
      4.12014      0.00000      0.00000         0.014354      0.014478      0.000039
      8.24029      0.00000      0.00000        -0.000503     -0.000503      0.004058
     12.36043      0.00000      0.00000        -0.004546     -0.004611      0.000026
     16.48058      4.12014      0.00000         0.014478      0.014354      0.000039
      4.12014      4.12014      0.00000        -0.021551     -0.021551      0.035919
      8.24029      4.12014      0.00000        -0.004611     -0.004546      0.000026
     12.36043      4.12014      0.00000        -0.000444     -0.000444     -0.004121
      8.24029      0.00000     -4.12014        -0.022074     -0.022074      0.036645
      4.12014      0.00000      4.12014         0.014354      0.014478     -0.000039
      8.24029      0.00000      4.12014        -0.000503     -0.000503     -0.004058
      4.12014      0.00000     -4.12014        -0.004546     -0.004611     -0.000026
      8.24029      4.12014     -4.12014         0.014478      0.014354     -0.000039
     12.36043      4.12014     -4.12014        -0.021551     -0.021551     -0.035919
      8.24029      4.12014      4.12014        -0.004611     -0.004546     -0.000026
     12.36043      4.12014      4.12014        -0.000444     -0.000444      0.004121
 -----------------------------------------------------------------------------------
    total drift:                               -0.002371     -0.002371      0.000000
```

## Frequencies at the wave vectors that the supercell holds, in THz

(0.500, 0.500, 0.500): 2.05 2.05 2.05 3.59 3.59 3.59 8.20 8.20 8.20 10.33 10.33 10.33 14.52 14.52 22.94

(0.000, 0.500, 0.500): 2.87 3.21 3.21 3.31 4.77 6.78 6.78 8.18 8.18 9.53 9.53 11.91 14.62 19.04 22.26

(−0.250, −0.250, 0.250): 2.91 2.91 3.31 4.92 4.92 5.22 6.25 7.39 7.39 9.22 9.22 11.85 17.25 17.25 22.51

(0.000, 0.500, 0.000): 2.94 2.94 3.89 3.89 4.37 6.73 7.62 7.62 7.70 7.70 7.88 12.50 18.95 18.95 20.94
